# Phonons of SiO2 in DFT: Ti2Si3Se9O

Calculated with VASP (r²SCAN+rVV10) and phonopy.

## The displacements

| Run | Atom | Displacement (Å) | Energy above the undisplaced cell (meV) | Restoring force over displacement (eV/Å²) | Electronic steps |
| --- | --- | --- | --- | --- | --- |
| 1 | O 1 | −0.0100 −0.0173 0.0000 | 13.21 | 43.569 | 9 |
| 2 | O 1 | −0.0200 0.0000 0.0000 | 7.86 | 16.351 | 9 |
| 3 | O 1 | 0.0000 0.0000 −0.0200 | 9.98 | 25.934 | 9 |
| 4 | Si 49 | −0.0100 −0.0173 0.0000 | 14.23 | 48.067 | 9 |
| 5 | Si 49 | 0.0000 0.0000 −0.0200 | 14.46 | 49.472 | 9 |
| 6 | O 1 | 0.0100 0.0173 0.0000 | 12.88 | 41.263 | 9 |
| 7 | O 1 | 0.0200 0.0000 0.0000 | 7.73 | 15.912 | 9 |
| 8 | O 1 | 0.0000 0.0000 0.0200 | 9.71 | 26.947 | 9 |
| 9 | Si 49 | 0.0100 0.0173 0.0000 | 14.61 | 50.502 | 9 |
| 10 | Si 49 | 0.0000 0.0000 0.0200 | 14.46 | 49.475 | 9 |

## The run that the report quotes

```
DAV:   3    -0.704709322274E+03    0.90157E-02   -0.37024E-01   792   0.143E+00    0.208E+00
DAV:   4    -0.704690116723E+03    0.19206E-01   -0.65685E-02   800   0.918E-01    0.257E-01
DAV:   5    -0.704690150246E+03   -0.33523E-04   -0.43528E-03   800   0.227E-01    0.551E-02
DAV:   6    -0.704690194521E+03   -0.44275E-04   -0.12377E-04   800   0.402E-02    0.385E-02
DAV:   7    -0.704690224489E+03   -0.29968E-04   -0.35813E-05   784   0.221E-02    0.957E-03
DAV:   8    -0.704690230133E+03   -0.56442E-05   -0.23610E-06   464   0.958E-03    0.408E-03
DAV:   9    -0.704690228858E+03    0.12757E-05   -0.11657E-06   440   0.520E-03
   1 F= -.70469023E+03 E0= -.70469023E+03  d E =-.419714E-29
```

```
  FREE ENERGIE OF THE ION-ELECTRON SYSTEM (eV)
  ---------------------------------------------------
  free  energy   TOTEN  =      -704.69022886 eV

  energy  without entropy=     -704.69022886  energy(sigma->0) =     -704.69022886
 POSITION                                       TOTAL-FORCE (eV/Angst)
 -----------------------------------------------------------------------------------
    -11.04823     -7.25480     -8.36186         0.003079      0.004890      0.018481
     -6.18383     -7.25480     -8.36186        -0.000258      0.205726      0.305682
     -3.75163     -3.04211     -8.36186         0.011522      0.009924      0.011293
     -8.61603     -3.04211     -8.36186         0.001188      0.001993      0.015082
    -11.04823     -7.25480     -2.98774         0.000020     -0.003932     -0.001937
     -6.18383     -7.25480     -2.98774         0.002499     -0.003087     -0.009107
     -3.75163     -3.04211     -2.98774         0.000311     -0.007323     -0.001311
     -8.61603     -3.04211     -2.98774         0.002624     -0.004483      0.001407
    -12.51504     -5.94065     -6.57048        -0.031362     -0.006959      0.022593
     -7.65064     -5.94065     -6.57048        -0.163612      0.029840      0.132973
     -5.21844     -1.72795     -6.57048        -0.007681      0.002118      0.016207
    -10.08284     -1.72795     -6.57048        -0.000864      0.003230      0.012091
    -12.51504     -5.94065     -1.19636         0.005021      0.002538     -0.007364
     -7.65064     -5.94065     -1.19636         0.003239      0.004215     -0.009637
     -5.21844     -1.72795     -1.19636         0.001790      0.003994     -0.004512
    -10.08284     -1.72795     -1.19636         0.004241      0.001818     -0.005588
    -12.91973     -7.86802    -10.15323         0.004078     -0.004668      0.003130
     -8.05533     -7.86802    -10.15323        -0.020528     -0.002359     -0.017741
     -5.62313     -3.65533    -10.15323        -0.004986      0.009450     -0.007511
    -10.48753     -3.65533    -10.15323        -0.002040     -0.003400      0.003175
    -12.91973     -7.86802     -4.77911        -0.022660      0.012662     -0.013125
     -8.05533     -7.86802     -4.77911         0.002744      0.011082     -0.009479
     -5.62313     -3.65533     -4.77911        -0.002383     -0.015918      0.003787
    -10.48753     -3.65533     -4.77911        -0.000620     -0.004593      0.005060
     -5.21844     -6.69744     -5.96913         0.201614     -0.121577      0.317201
    -10.08284     -6.69744     -5.96913         0.013151     -0.000366     -0.000241
     -7.65064     -2.48474     -5.96913         0.001431     -0.005315      0.003580
     -2.78624     -2.48474     -5.96913         0.004848     -0.005076      0.006957
     -5.21844     -6.69744     -0.59501        -0.002427     -0.001494     -0.020785
    -10.08284     -6.69744     -0.59501        -0.006977     -0.001283     -0.012944
     -7.65064     -2.48474     -0.59501        -0.003534     -0.000788     -0.010301
     -2.78624     -2.48474     -0.59501        -0.004384     -0.003333     -0.013631
     -3.75163     -5.38328     -9.55187         0.015718     -0.001189     -0.016827
     -8.61603     -5.38328     -9.55187        -0.010024      0.007887     -0.003449
     -6.18383     -1.17059     -9.55187         0.000420      0.003932     -0.002186
     -1.31943     -1.17059     -9.55187         0.004373     -0.024023     -0.020511
     -3.75163     -5.38328     -4.17775        -0.007716     -0.014304     -0.024759
     -8.61603     -5.38328     -4.17775         0.010509     -0.006904     -0.014470
     -6.18383     -1.17059     -4.17775         0.000876      0.001992     -0.003925
     -1.31943     -1.17059     -4.17775         0.002657      0.008113     -0.003966
     -5.62313     -4.77006     -7.76050        -0.057808     -0.148219      0.123525
    -10.48753     -4.77006     -7.76050        -0.005740     -0.004435      0.005095
     -8.05533     -0.55737     -7.76050        -0.001291      0.001000      0.000989
     -3.19093     -0.55737     -7.76050        -0.025425     -0.020260      0.011594
     -5.62313     -4.77006     -2.38638         0.001565      0.003910     -0.020640
    -10.48753     -4.77006     -2.38638         0.000650      0.002887     -0.015469
     -8.05533     -0.55737     -2.38638        -0.000064      0.006042     -0.016501
     -3.19093     -0.55737     -2.38638         0.001028      0.006499     -0.018379
     -6.16888     -6.16596     -7.14549         0.019763      0.033124     -0.989502
    -11.03329     -6.16596     -7.16549         0.006329     -0.001394     -0.027488
     -8.60109     -1.95326     -7.16549         0.000422     -0.002363     -0.016986
     -3.73668     -1.95326     -7.16549         0.004224      0.002187     -0.027603
     -6.16888     -6.16596     -1.79137         0.000764     -0.002144      0.032575
    -11.03329     -6.16596     -1.79137         0.000585     -0.001939      0.017782
     -8.60109     -1.95326     -1.79137        -0.001613     -0.003517      0.014135
     -3.73668     -1.95326     -1.79137         0.000832     -0.002400      0.017863
     -7.11983      0.00000     -8.95687        -0.007033     -0.001696     -0.011541
     -2.25543      0.00000     -8.95687         0.052263      0.082220      0.041547
     -4.68763     -4.21270     -8.95687        -0.040562     -0.046609      0.041899
     -9.55203     -4.21270     -8.95687         0.007920     -0.004125     -0.017145
     -7.11983      0.00000     -3.58275         0.005249     -0.007297      0.018300
     -2.25543      0.00000     -3.58275        -0.003922     -0.014458      0.024260
     -4.68763     -4.21270     -3.58275        -0.004054      0.018046      0.024313
     -9.55203     -4.21270     -3.58275        -0.008518      0.009423      0.011580
     -3.73668     -6.47213      0.00000        -0.012148      0.007484      0.024268
     -8.60108     -6.47213      0.00000         0.015560     -0.008933      0.024241
     -6.16888     -2.25943      0.00000         0.006034     -0.008383      0.011633
     -1.30448     -2.25943      0.00000        -0.001571      0.011897      0.018438
     -3.73668     -6.47213     -5.37412         0.100424      0.007339      0.041633
     -8.60108     -6.47213     -5.37412        -0.059256     -0.008107      0.041267
     -6.16888     -2.25943     -5.37412         0.002370      0.012762     -0.017369
     -1.30448     -2.25943     -5.37412        -0.002873     -0.001570     -0.011705
 -----------------------------------------------------------------------------------
    total drift:                               -0.000375     -0.000000     -0.000013
```

## Frequencies at the wave vectors that the supercell holds, in THz

(0.000, 0.000, 0.500): 1.76 4.11 4.11 5.24 5.67 5.67 6.23 8.23 8.23 11.99 12.45 12.91 12.91 13.95 13.95 17.46 17.46 23.52 23.74 23.99 23.99 31.81 32.39 32.39 33.38 36.40 36.40

(0.500, 0.000, 0.500): 2.16 2.27 3.86 5.53 5.81 7.46 8.80 8.89 9.98 10.60 10.77 12.35 12.64 13.27 13.86 16.10 18.59 21.71 24.13 24.32 25.70 32.11 32.18 32.23 34.70 35.07 35.28

(0.500, 0.500, 0.000): 2.16 4.15 4.35 4.48 5.29 7.16 8.19 9.20 9.75 10.57 10.98 12.66 12.97 13.29 14.43 15.57 19.57 21.68 23.97 24.51 24.70 31.91 32.39 32.49 34.50 35.25 35.87

Further known sources of error: the phonons' missing dipole–dipole term; a numerical error that none of the above covers.
